# A search under pressure: TiXeO3

DFT here is VASP in r²SCAN+rVV10.

P1 at 20 GPa, as DFT relaxed it:
P1; a 5.811, b 5.814, c 17.729, α 85.8, β 88.1, γ 62.2
Ti 0.773 0.374 0.942
Ti 0.667 0.734 0.086
Ti 0.274 0.873 0.941
Ti 0.661 0.216 0.139
Ti 0.278 0.390 0.888
Ti 0.163 0.718 0.140
Ti 0.777 0.889 0.887
Ti 0.167 0.234 0.086
Xe 0.562 0.071 0.332
Xe 0.209 0.687 0.574
Xe 0.228 0.746 0.298
Xe 0.186 0.328 0.723
Xe 0.523 0.668 0.731
Xe 0.546 0.039 0.545
Xe 0.893 0.416 0.292
Xe 0.845 0.007 0.718
O 0.146 0.759 0.859
O 0.539 0.584 0.163
O 0.788 0.361 0.057
O 0.940 0.599 0.444
O 0.621 0.428 0.442
O 0.407 0.503 0.965
O 0.909 0.003 0.964
O 0.035 0.089 0.163
O 0.287 0.862 0.058
O 0.963 0.266 0.566
O 0.785 0.468 0.584
O 0.153 0.247 0.969
O 0.899 0.524 0.863
O 0.300 0.342 0.170
O 0.033 0.604 0.064
O 0.505 0.663 0.439
O 0.172 0.482 0.435
O 0.654 0.747 0.970
O 0.407 0.016 0.863
O 0.533 0.105 0.063
O 0.794 0.848 0.170
O 0.124 0.100 0.434
O 0.985 0.997 0.439
O 0.640 0.265 0.860
Ti has 6 or 7 O at 1.86–2.07 Å; O–O contacts of 1.20–1.21 Å; Ti–Ti contacts of 2.99–3.03 Å.

VASP's OSZICAR for P1 at 20 GPa, and the stress from its OUTCAR, to which the script adds a correction for the finite basis (the Pulay stress):
       N       E                     dE             d eps       ncg     rms          rms(c)
DAV:   1     0.663062535764E+04    0.66306E+04   -0.14521E+05 22504   0.187E+03
DAV:   2     0.880519296067E+03   -0.57501E+04   -0.54142E+04 29784   0.107E+03
DAV:   3    -0.458048568607E+03   -0.13386E+04   -0.12470E+04 39144   0.577E+02
DAV:   4    -0.680145750168E+03   -0.22210E+03   -0.21055E+03 39384   0.268E+02
DAV:   5    -0.710701681093E+03   -0.30556E+02   -0.29080E+02 39776   0.959E+01
DAV:   6    -0.715911900045E+03   -0.52102E+01   -0.50274E+01 40056   0.342E+01    0.510E+01
DAV:   7    -0.531897872698E+03    0.18401E+03   -0.56326E+01 37192   0.605E+01    0.312E+01
DAV:   8    -0.525967874492E+03    0.59300E+01   -0.21464E+02 38536   0.848E+01    0.435E+01
DAV:   9    -0.520823731373E+03    0.51441E+01   -0.33550E+01 36240   0.460E+01    0.298E+01
DAV:  10    -0.513395412392E+03    0.74283E+01   -0.34157E+01 38320   0.482E+01    0.986E+00
DAV:  11    -0.513330745033E+03    0.64667E-01   -0.54967E+00 38896   0.128E+01    0.829E+00
DAV:  12    -0.511670890930E+03    0.16599E+01   -0.27359E+00 38488   0.157E+01    0.208E+00
DAV:  13    -0.511742504317E+03   -0.71613E-01   -0.90619E-01 38656   0.670E+00    0.127E+00
DAV:  14    -0.511716672252E+03    0.25832E-01   -0.16890E-01 37344   0.227E+00    0.860E-01
DAV:  15    -0.511710968813E+03    0.57034E-02   -0.32839E-02 39096   0.149E+00    0.744E-01
DAV:  16    -0.511688451324E+03    0.22517E-01   -0.28402E-02 38032   0.107E+00    0.575E-01
DAV:  17    -0.511679918365E+03    0.85330E-02   -0.30059E-02 38784   0.949E-01    0.322E-01
DAV:  18    -0.511678100660E+03    0.18177E-02   -0.79771E-03 39576   0.432E-01    0.287E-01
DAV:  19    -0.511672641909E+03    0.54588E-02   -0.39224E-03 36696   0.414E-01    0.294E-01
DAV:  20    -0.511668919936E+03    0.37220E-02   -0.34125E-03 34688   0.342E-01    0.249E-01
DAV:  21    -0.511667240787E+03    0.16791E-02   -0.14989E-03 36096   0.184E-01    0.229E-01
DAV:  22    -0.511665672865E+03    0.15679E-02   -0.34785E-04 28896   0.139E-01    0.205E-01
DAV:  23    -0.511664204489E+03    0.14684E-02   -0.52917E-04 35880   0.148E-01    0.186E-01
DAV:  24    -0.511662909956E+03    0.12945E-02   -0.49881E-04 31488   0.145E-01    0.166E-01
DAV:  25    -0.511661361502E+03    0.15485E-02   -0.27082E-04 28392   0.196E-01    0.132E-01
DAV:  26    -0.511660911001E+03    0.45050E-03   -0.95068E-04 31144   0.108E-01    0.124E-01
DAV:  27    -0.511660726533E+03    0.18447E-03   -0.75675E-05 27032   0.556E-02    0.119E-01
DAV:  28    -0.511660453347E+03    0.27319E-03   -0.11490E-05 16920   0.501E-02    0.111E-01
DAV:  29    -0.511659034925E+03    0.14184E-02   -0.77295E-04 33112   0.304E-01    0.677E-02
DAV:  30    -0.511658700470E+03    0.33446E-03   -0.14158E-03 34008   0.178E-01    0.498E-02
DAV:  31    -0.511658647390E+03    0.53080E-04   -0.36234E-04 30704   0.775E-02    0.408E-02
DAV:  32    -0.511658530106E+03    0.11728E-03   -0.26868E-05 18512   0.772E-02    0.315E-02
DAV:  33    -0.511658409836E+03    0.12027E-03   -0.25963E-04 27200   0.117E-01    0.191E-02
DAV:  34    -0.511658399797E+03    0.10039E-04   -0.26829E-04 30304   0.932E-02    0.115E-02
DAV:  35    -0.511658405489E+03   -0.56916E-05   -0.75332E-05 25128   0.474E-02
   1 F= -.51165841E+03 E0= -.51165841E+03  d E =-.252033E-32  mag=     7.9998
  in kB     193.87973   193.86417   194.07853     0.06189    -0.00125     0.02422
  external pressure =      193.94 kB  Pullay stress =        0.00 kB

P2 at 20 GPa, as DFT relaxed it:
P1; a 5.813, b 5.815, c 17.927, α 81.2, β 89.9, γ 62.3
Ti 0.756 0.553 0.060
Ti 0.113 0.532 0.915
Ti 0.258 0.051 0.060
Ti 0.596 0.561 0.862
Ti 0.775 0.023 0.114
Ti 0.095 0.062 0.861
Ti 0.276 0.525 0.113
Ti 0.612 0.033 0.915
Xe 0.648 0.782 0.670
Xe 0.608 0.902 0.455
Xe 0.993 0.095 0.702
Xe 0.881 0.997 0.280
Xe 0.562 0.662 0.275
Xe 0.257 0.573 0.427
Xe 0.325 0.424 0.708
Xe 0.224 0.321 0.277
O 0.413 0.129 0.138
O 0.227 0.708 0.835
O 0.484 0.382 0.939
O 0.058 0.456 0.567
O 0.236 0.791 0.563
O 0.630 0.948 0.031
O 0.129 0.448 0.032
O 0.719 0.216 0.835
O 0.983 0.884 0.937
O 0.033 0.148 0.420
O 0.836 0.340 0.430
O 0.887 0.200 0.038
O 0.645 0.378 0.141
O 0.465 0.950 0.834
O 0.239 0.136 0.942
O 0.001 0.909 0.559
O 0.170 0.233 0.555
O 0.384 0.701 0.036
O 0.153 0.869 0.142
O 0.741 0.635 0.943
O 0.961 0.455 0.834
O 0.570 0.272 0.565
O 0.671 0.413 0.562
O 0.903 0.639 0.139
Ti has 6 or 7 O at 1.88–2.08 Å; O–O contacts of 1.21 Å; Ti–Ti contacts of 3.00–3.04 Å.

VASP's OSZICAR for P2 at 20 GPa, and the stress from its OUTCAR, to which the script adds a correction for the finite basis (the Pulay stress):
       N       E                     dE             d eps       ncg     rms          rms(c)
DAV:   1     0.664043926892E+04    0.66404E+04   -0.14514E+05 22520   0.187E+03
DAV:   2     0.874404895245E+03   -0.57660E+04   -0.54290E+04 29848   0.106E+03
DAV:   3    -0.458237899178E+03   -0.13326E+04   -0.12408E+04 38912   0.574E+02
DAV:   4    -0.680392387237E+03   -0.22215E+03   -0.21082E+03 39520   0.271E+02
DAV:   5    -0.710702793970E+03   -0.30310E+02   -0.28909E+02 39816   0.947E+01
DAV:   6    -0.715870431849E+03   -0.51676E+01   -0.49839E+01 39976   0.338E+01    0.510E+01
DAV:   7    -0.531853831989E+03    0.18402E+03   -0.56352E+01 37216   0.605E+01    0.312E+01
DAV:   8    -0.525900505669E+03    0.59533E+01   -0.21388E+02 38432   0.851E+01    0.434E+01
DAV:   9    -0.520758858091E+03    0.51416E+01   -0.34280E+01 36136   0.463E+01    0.296E+01
DAV:  10    -0.513221102342E+03    0.75378E+01   -0.33847E+01 38496   0.469E+01    0.976E+00
DAV:  11    -0.513422544737E+03   -0.20144E+00   -0.57151E+00 39182   0.132E+01    0.862E+00
DAV:  12    -0.511606051956E+03    0.18165E+01   -0.29180E+00 38344   0.166E+01    0.214E+00
DAV:  13    -0.511683356830E+03   -0.77305E-01   -0.96983E-01 38504   0.694E+00    0.130E+00
DAV:  14    -0.511654835046E+03    0.28522E-01   -0.18256E-01 38296   0.232E+00    0.883E-01
DAV:  15    -0.511648699043E+03    0.61360E-02   -0.33578E-02 38816   0.151E+00    0.761E-01
DAV:  16    -0.511624086443E+03    0.24613E-01   -0.29612E-02 37792   0.111E+00    0.606E-01
DAV:  17    -0.511613683779E+03    0.10403E-01   -0.31212E-02 38912   0.980E-01    0.342E-01
DAV:  18    -0.511611610718E+03    0.20731E-02   -0.97749E-03 38952   0.459E-01    0.303E-01
DAV:  19    -0.511605270514E+03    0.63402E-02   -0.42444E-03 36616   0.428E-01    0.301E-01
DAV:  20    -0.511601232001E+03    0.40385E-02   -0.38932E-03 34184   0.352E-01    0.266E-01
DAV:  21    -0.511599321214E+03    0.19108E-02   -0.17657E-03 36408   0.199E-01    0.243E-01
DAV:  22    -0.511597428975E+03    0.18922E-02   -0.40485E-04 29616   0.161E-01    0.213E-01
DAV:  23    -0.511595862248E+03    0.15667E-02   -0.69648E-04 36576   0.159E-01    0.192E-01
DAV:  24    -0.511594738034E+03    0.11242E-02   -0.56777E-04 31728   0.128E-01    0.176E-01
DAV:  25    -0.511593293509E+03    0.14445E-02   -0.15829E-04 25728   0.170E-01    0.143E-01
DAV:  26    -0.511592640365E+03    0.65314E-03   -0.66528E-04 31176   0.110E-01    0.134E-01
DAV:  27    -0.511591593954E+03    0.10464E-02   -0.18038E-04 26192   0.169E-01    0.108E-01
DAV:  28    -0.511590496494E+03    0.10975E-02   -0.10172E-03 36000   0.244E-01    0.765E-02
DAV:  29    -0.511590259630E+03    0.23686E-03   -0.11072E-03 31536   0.143E-01    0.581E-02
DAV:  30    -0.511589947190E+03    0.31244E-03   -0.12630E-04 23976   0.140E-01    0.358E-02
DAV:  31    -0.511589749535E+03    0.19766E-03   -0.52209E-04 31432   0.169E-01    0.138E-02
DAV:  32    -0.511589772955E+03   -0.23420E-04   -0.59914E-04 31344   0.117E-01    0.110E-02
DAV:  33    -0.511589788237E+03   -0.15282E-04   -0.11444E-04 28776   0.573E-02    0.119E-02
DAV:  34    -0.511589786788E+03    0.14487E-05   -0.44796E-06 16104   0.268E-02
   1 F= -.51158979E+03 E0= -.51158979E+03  d E =-.115667E-32  mag=     7.9998
  in kB     193.52210   193.38065   193.81366     0.09730    -0.08713    -0.01517
  external pressure =      193.57 kB  Pullay stress =        0.00 kB

P3 at 20 GPa, as DFT relaxed it:
P1; a 5.783, b 5.801, c 18.066, α 93.1, β 94.6, γ 117.7
Ti 0.322 0.406 0.053
Ti 0.369 0.748 0.911
Ti 0.824 0.908 0.053
Ti 0.350 0.226 0.857
Ti 0.842 0.431 0.107
Ti 0.852 0.725 0.857
Ti 0.341 0.931 0.107
Ti 0.871 0.250 0.911
Xe 0.360 0.090 0.694
Xe 0.574 0.641 0.427
Xe 0.696 0.756 0.696
Xe 0.238 0.991 0.428
Xe 0.161 0.235 0.265
Xe 0.495 0.902 0.267
Xe 0.027 0.420 0.696
Xe 0.837 0.565 0.274
O 0.990 0.811 0.135
O 0.459 0.586 0.832
O 0.263 0.380 0.939
O 0.992 0.659 0.559
O 0.545 0.944 0.562
O 0.680 0.534 0.032
O 0.180 0.033 0.030
O 0.971 0.097 0.832
O 0.760 0.879 0.938
O 0.456 0.381 0.564
O 0.988 0.412 0.439
O 0.930 0.276 0.025
O 0.222 0.559 0.131
O 0.711 0.354 0.829
O 0.013 0.623 0.934
O 0.734 0.138 0.548
O 0.972 0.858 0.563
O 0.432 0.777 0.026
O 0.733 0.070 0.131
O 0.513 0.122 0.932
O 0.202 0.844 0.829
O 0.829 0.212 0.402
O 0.256 0.399 0.558
O 0.483 0.304 0.135
Ti has 6 or 7 O at 1.88–2.08 Å; O–O contacts of 1.21 Å; Ti–Ti contacts of 2.98–3.04 Å.

VASP's OSZICAR for P3 at 20 GPa, and the stress from its OUTCAR, to which the script adds a correction for the finite basis (the Pulay stress):
       N       E                     dE             d eps       ncg     rms          rms(c)
DAV:   1     0.659264963265E+04    0.65926E+04   -0.14492E+05 22664   0.185E+03
DAV:   2     0.857690264811E+03   -0.57350E+04   -0.53901E+04 30000   0.104E+03
DAV:   3    -0.465826084412E+03   -0.13235E+04   -0.12301E+04 39368   0.561E+02
DAV:   4    -0.682651411118E+03   -0.21683E+03   -0.20567E+03 39936   0.264E+02
DAV:   5    -0.711113254807E+03   -0.28462E+02   -0.27183E+02 40216   0.921E+01
DAV:   6    -0.715824353113E+03   -0.47111E+01   -0.45250E+01 40376   0.321E+01    0.509E+01
DAV:   7    -0.531849162389E+03    0.18398E+03   -0.54544E+01 37752   0.598E+01    0.310E+01
DAV:   8    -0.525460862853E+03    0.63883E+01   -0.20091E+02 38880   0.835E+01    0.422E+01
DAV:   9    -0.520401520700E+03    0.50593E+01   -0.30785E+01 36528   0.436E+01    0.288E+01
DAV:  10    -0.512967253778E+03    0.74343E+01   -0.26667E+01 39096   0.417E+01    0.961E+00
DAV:  11    -0.513465665113E+03   -0.49841E+00   -0.56192E+00 40000   0.135E+01    0.867E+00
DAV:  12    -0.511616324870E+03    0.18493E+01   -0.30287E+00 38424   0.169E+01    0.224E+00
DAV:  13    -0.511703612666E+03   -0.87288E-01   -0.10788E+00 38728   0.720E+00    0.133E+00
DAV:  14    -0.511679538362E+03    0.24074E-01   -0.18373E-01 38904   0.221E+00    0.919E-01
DAV:  15    -0.511672106651E+03    0.74317E-02   -0.31871E-02 39288   0.135E+00    0.782E-01
DAV:  16    -0.511648362489E+03    0.23744E-01   -0.27767E-02 38016   0.114E+00    0.612E-01
DAV:  17    -0.511637984790E+03    0.10378E-01   -0.29197E-02 39000   0.928E-01    0.343E-01
DAV:  18    -0.511635722718E+03    0.22621E-02   -0.11124E-02 39168   0.476E-01    0.292E-01
DAV:  19    -0.511629332263E+03    0.63905E-02   -0.38818E-03 36288   0.419E-01    0.260E-01
DAV:  20    -0.511626159794E+03    0.31725E-02   -0.41247E-03 36720   0.323E-01    0.244E-01
DAV:  21    -0.511624415528E+03    0.17443E-02   -0.16277E-03 35288   0.197E-01    0.221E-01
DAV:  22    -0.511623088052E+03    0.13275E-02   -0.51371E-04 33816   0.142E-01    0.193E-01
DAV:  23    -0.511621677404E+03    0.14106E-02   -0.37375E-04 32504   0.152E-01    0.170E-01
DAV:  24    -0.511620680291E+03    0.99711E-03   -0.64592E-04 34040   0.140E-01    0.151E-01
DAV:  25    -0.511620078575E+03    0.60172E-03   -0.24818E-04 31456   0.971E-02    0.136E-01
DAV:  26    -0.511619600483E+03    0.47809E-03   -0.92526E-05 23720   0.801E-02    0.124E-01
DAV:  27    -0.511618546465E+03    0.10540E-02   -0.22752E-04 28040   0.189E-01    0.950E-02
DAV:  28    -0.511618213763E+03    0.33270E-03   -0.75026E-04 33160   0.111E-01    0.877E-02
DAV:  29    -0.511617624518E+03    0.58924E-03   -0.13487E-04 24248   0.178E-01    0.590E-02
DAV:  30    -0.511617260280E+03    0.36424E-03   -0.88054E-04 35648   0.199E-01    0.294E-02
DAV:  31    -0.511617285337E+03   -0.25057E-04   -0.66988E-04 32120   0.100E-01    0.241E-02
DAV:  32    -0.511617254183E+03    0.31153E-04   -0.21220E-05 18536   0.599E-02    0.170E-02
DAV:  33    -0.511617246533E+03    0.76507E-05   -0.10445E-04 23784   0.562E-02
   1 F= -.51161725E+03 E0= -.51161725E+03  d E =-.310866E-48  mag=     8.0003
  in kB     193.56831   193.75163   194.08642    -0.02196     0.02492     0.06471
  external pressure =      193.80 kB  Pullay stress =        0.00 kB

S83 at 20 GPa, as DFT relaxed it:
P-1; a 4.752, b 9.361, c 13.095, α 90.4, β 99.3, γ 103.3
Ti 2i 0.454 0.368 0.916
Ti 2i 0.964 0.620 0.918
Ti 2i 0.531 0.129 0.078
Ti 2i 0.957 0.122 0.916
Xe 2i 0.827 0.062 0.599
Xe 2i 0.574 0.683 0.478
Xe 2i 0.707 0.742 0.726
Xe 2i 0.926 0.528 0.327
O 2i 0.258 0.889 0.655
O 2i 0.593 0.856 0.283
O 2i 0.322 0.515 0.160
O 2i 0.749 0.751 0.966
O 2i 0.770 0.504 0.037
O 2i 0.228 0.725 0.844
O 2i 0.395 0.754 0.248
O 2i 0.167 0.785 0.593
O 2i 0.339 0.005 0.162
O 2i 0.721 0.246 0.961
O 2i 0.774 0.004 0.043
O 2i 0.150 0.245 0.835
Ti has 6 O at 1.76–2.18 Å; Xe has 0 or 9 O at 2.74–3.11 Å (uncounted ones from 2.87); O–O contacts of 1.20–1.21 Å; Ti–Ti contacts of 2.90–2.97 Å.

VASP's OSZICAR for S83 at 20 GPa, and the stress from its OUTCAR, to which the script adds a correction for the finite basis (the Pulay stress):
       N       E                     dE             d eps       ncg     rms          rms(c)
DAV:   1     0.653082054126E+04    0.65308E+04   -0.14484E+05 13864   0.185E+03
DAV:   2     0.895441308041E+03   -0.56354E+04   -0.52938E+04 18552   0.105E+03
DAV:   3    -0.452017172938E+03   -0.13475E+04   -0.12554E+04 24192   0.577E+02
DAV:   4    -0.676966694797E+03   -0.22495E+03   -0.21441E+03 24416   0.263E+02
DAV:   5    -0.706834814104E+03   -0.29868E+02   -0.28685E+02 24560   0.949E+01
DAV:   6    -0.711732351440E+03   -0.48975E+01   -0.47218E+01 24720   0.327E+01    0.507E+01
DAV:   7    -0.529556031904E+03    0.18218E+03   -0.59908E+01 23072   0.621E+01    0.305E+01
DAV:   8    -0.516670807064E+03    0.12885E+02   -0.16177E+02 24064   0.753E+01    0.259E+01
DAV:   9    -0.513148432623E+03    0.35224E+01   -0.29877E+01 23272   0.600E+01    0.108E+01
DAV:  10    -0.512715901771E+03    0.43253E+00   -0.41221E+00 24184   0.112E+01    0.744E+00
DAV:  11    -0.512443770840E+03    0.27213E+00   -0.25719E+00 23672   0.123E+01    0.453E+00
DAV:  12    -0.512311204007E+03    0.13257E+00   -0.84322E-01 23800   0.101E+01    0.961E-01
DAV:  13    -0.512298181035E+03    0.13023E-01   -0.12195E-01 24776   0.228E+00    0.864E-01
DAV:  14    -0.512275498666E+03    0.22682E-01   -0.61460E-02 24280   0.160E+00    0.623E-01
DAV:  15    -0.512259868124E+03    0.15631E-01   -0.32669E-02 24352   0.155E+00    0.279E-01
DAV:  16    -0.512257471628E+03    0.23965E-02   -0.12212E-02 23720   0.625E-01    0.202E-01
DAV:  17    -0.512252886305E+03    0.45853E-02   -0.66311E-03 22192   0.519E-01    0.124E-01
DAV:  18    -0.512252328202E+03    0.55810E-03   -0.69540E-03 23016   0.353E-01    0.129E-01
DAV:  19    -0.512252225556E+03    0.10265E-03   -0.15663E-03 21168   0.222E-01    0.619E-02
DAV:  20    -0.512252121043E+03    0.10451E-03   -0.42198E-04 21120   0.121E-01    0.261E-02
DAV:  21    -0.512252160166E+03   -0.39123E-04   -0.18021E-04 19504   0.871E-02    0.146E-02
DAV:  22    -0.512252164857E+03   -0.46905E-05   -0.10644E-05 10560   0.467E-02
   1 F= -.51225216E+03 E0= -.51225216E+03  d E =-.159710E-19  mag=     7.9997
  in kB     193.68129   193.82848   193.55270     0.00827     0.36078    -0.02829
  external pressure =      193.69 kB  Pullay stress =        0.00 kB

Xe at 20 GPa, as DFT relaxed it:
P63/mmc; a 3.498, b 3.498, c 5.716, α 90.0, β 90.0, γ 120.0
Xe 2d 0.333 0.667 0.750
Xe has 12 neighbours at 3.50 Å.

VASP's OSZICAR for Xe at 20 GPa, and the stress from its OUTCAR, to which the script adds a correction for the finite basis (the Pulay stress):
       N       E                     dE             d eps       ncg     rms          rms(c)
DAV:   1    -0.451710853221E+02   -0.45171E+02   -0.45035E-01  3760   0.327E+00    0.671E-01
DAV:   2    -0.451716146127E+02   -0.52929E-03   -0.61057E-03  3992   0.378E-01    0.431E-01
DAV:   3    -0.451719703415E+02   -0.35573E-03   -0.99962E-04  3776   0.170E-01    0.252E-02
DAV:   4    -0.451719655060E+02    0.48355E-05   -0.47255E-05  4000   0.280E-02    0.164E-02
DAV:   5    -0.451719777806E+02   -0.12275E-04   -0.82814E-06  3888   0.146E-02    0.157E-03
DAV:   6    -0.451719774294E+02    0.35126E-06   -0.11715E-07  3104   0.174E-03
   1 F= -.45171977E+02 E0= -.45171977E+02  d E =-.534072E-12
  in kB     199.60152   199.60152   200.28437     0.00000     0.00000     0.00000
  external pressure =      199.83 kB  Pullay stress =        0.00 kB

O at 20 GPa, as DFT relaxed it:
Cmcm; a 6.507, b 3.510, c 2.827, α 90.0, β 90.0, γ 90.0
O 8g 0.908 0.291 0.250
O–O contacts of 1.20 Å.

VASP's OSZICAR for O at 20 GPa, and the stress from its OUTCAR, to which the script adds a correction for the finite basis (the Pulay stress):
       N       E                     dE             d eps       ncg     rms          rms(c)
DAV:   1    -0.222840438366E+02   -0.22284E+02   -0.54454E-01 23213   0.142E+01    0.507E-01
DAV:   2    -0.222842551516E+02   -0.21132E-03   -0.16553E-02 29200   0.131E+00    0.252E-01
DAV:   3    -0.222844496904E+02   -0.19454E-03   -0.86223E-04 30011   0.390E-01    0.776E-02
DAV:   4    -0.222845049671E+02   -0.55277E-04   -0.33619E-05 27156   0.707E-02    0.132E-02
DAV:   5    -0.222845069721E+02   -0.20050E-05   -0.54553E-06 27854   0.326E-02    0.223E-03
DAV:   6    -0.222845068516E+02    0.12054E-06   -0.19742E-07 15257   0.648E-03
   1 F= -.22284507E+02 E0= -.22284507E+02  d E =-.933153E-13
  in kB     197.49555   200.35168   199.30514     0.00000     0.00000     0.00000
  external pressure =      199.05 kB  Pullay stress =        0.00 kB

TiO2 at 20 GPa, as DFT relaxed it:
P21/c; a 4.597, b 4.848, c 4.743, α 90.0, β 98.3, γ 90.0
Ti 4e 0.278 0.454 0.211
O 4e 0.085 0.129 0.305
O 4e 0.564 0.236 0.011
Ti has 7 O at 1.86–2.04 Å.

VASP's OSZICAR for TiO2 at 20 GPa, and the stress from its OUTCAR, to which the script adds a correction for the finite basis (the Pulay stress):
       N       E                     dE             d eps       ncg     rms          rms(c)
DAV:   1    -0.146233069752E+03   -0.14623E+03   -0.35280E+00  9048   0.340E+01    0.542E+00
DAV:   2    -0.145614847138E+03    0.61822E+00   -0.12885E+00  9680   0.272E+01    0.255E+00
DAV:   3    -0.145522561573E+03    0.92286E-01   -0.14180E-01  9656   0.907E+00    0.661E-01
DAV:   4    -0.145521663897E+03    0.89768E-03   -0.68571E-02  9696   0.273E+00    0.310E-01
DAV:   5    -0.145519757790E+03    0.19061E-02   -0.98356E-03  9496   0.116E+00    0.946E-02
DAV:   6    -0.145519880556E+03   -0.12277E-03   -0.64168E-04 10472   0.289E-01    0.437E-02
DAV:   7    -0.145519838019E+03    0.42538E-04   -0.15858E-04  9672   0.115E-01    0.448E-03
DAV:   8    -0.145519838451E+03   -0.43279E-06   -0.16101E-06  4824   0.317E-02
   1 F= -.14551984E+03 E0= -.14551984E+03  d E =-.176059E-17
  in kB     184.83737   185.06072   186.14615     0.00000     0.00000     0.32144
  external pressure =      185.35 kB  Pullay stress =        0.00 kB
